# A pull to the peak of the stress for S34: FrMnCl3

Its self-consistent runs, the preliminary ones and those for corrections included. Energies and band edges depend on the cutoff and k-points, and different programs and functionals share no zero. A gap that is reported also takes in k-points off these meshes
| Program | Functional | Cutoff (eV) | Cell | Å³/atom | k-points | Energy (eV) | Band edges on its mesh (eV) | Pressure (GPa) | Largest force (eV/Å) |
| --- | --- | --- | --- | --- | --- | --- | --- | --- | --- |
| Our DFT code | r2scan+rvv10 (spin) | 500 | Fr4Mn4Cl12 | 27.673 | 14 | −87529.05372 | 4.9470 8.6618 | −0.281 | 0.0622 |
| Our DFT code | r2scan+rvv10 (spin) | 500 | Fr4Mn4Cl12 | 27.421 | 14 | −87529.06036 | 5.0638 8.7646 | −0.001 | 0.0001 |
| Our DFT code | r2scan+rvv10 (spin) | 500 | Fr4Mn4Cl12 | 27.421 | 24 | −87529.06041 | 5.0638 8.7633 | −0.001 | 0.0000 |
| Our DFT code | r2scan+rvv10 (spin) | 500 | Fr4Mn4Cl12 | 27.540 | 12 | −87529.05333 | 5.0225 8.7139 | −0.106 | 0.0005 |
| Our DFT code | r2scan+rvv10 (spin) | 500 | Fr4Mn4Cl12 | 27.846 | 12 | −87529.04500 | 4.8741 8.5939 | −0.404 | 0.0001 |
| Our DFT code | r2scan+rvv10 (spin) | 500 | Fr4Mn4Cl12 | 27.784 | 12 | −87529.04537 | 4.9067 8.6211 | −0.380 | 0.0011 |
| Our DFT code | r2scan+rvv10 (spin) | 500 | Fr4Mn4Cl12 | 27.539 | 14 | −87529.04818 | 5.0248 8.7141 | −0.100 | 0.0017 |
| Our DFT code | r2scan+rvv10 (spin) | 500 | Fr4Mn4Cl12 | 27.564 | 14 | −87529.05342 | 5.0117 8.7054 | −0.132 | 0.0018 |
| Our DFT code | r2scan+rvv10 (spin) | 500 | Fr4Mn4Cl12 | 27.978 | 14 | −87528.96004 | 4.8613 8.5375 | −0.455 | 0.0018 |
| Our DFT code | r2scan+rvv10 (spin) | 500 | Fr4Mn4Cl12 | 27.991 | 12 | −87528.96006 | 4.8556 8.5330 | −0.466 | 0.0014 |
| Our DFT code | r2scan+rvv10 (spin) | 500 | Fr4Mn4Cl12 | 28.530 | 12 | −87528.70037 | 4.6611 8.3143 | −0.779 | 0.0006 |
| Our DFT code | r2scan+rvv10 (spin) | 500 | Fr4Mn4Cl12 | 28.577 | 12 | −87528.70050 | 4.6400 8.2978 | −0.823 | 0.0019 |
| Our DFT code | r2scan+rvv10 (spin) | 500 | Fr4Mn4Cl12 | 29.130 | 14 | −87528.32479 | 4.4399 8.0714 | −1.060 | 0.0002 |
| Our DFT code | r2scan+rvv10 (spin) | 500 | Fr4Mn4Cl12 | 29.158 | 12 | −87528.32497 | 4.4281 8.0626 | −1.086 | 0.0004 |
| Our DFT code | r2scan+rvv10 (spin) | 500 | Fr4Mn4Cl12 | 29.708 | 14 | −87527.86137 | 4.2311 7.8289 | −1.251 | 0.0046 |
| Our DFT code | r2scan+rvv10 (spin) | 500 | Fr4Mn4Cl12 | 29.764 | 12 | −87527.86168 | 4.2058 7.8099 | −1.308 | 0.0079 |
| Our DFT code | r2scan+rvv10 (spin) | 500 | Fr4Mn4Cl12 | 30.342 | 12 | −87527.33093 | 4.0008 7.5580 | −1.426 | 0.0068 |
| Our DFT code | r2scan+rvv10 (spin) | 500 | Fr4Mn4Cl12 | 30.395 | 12 | −87527.33128 | 3.9828 7.5436 | −1.457 | 0.0056 |
| Our DFT code | r2scan+rvv10 (spin) | 500 | Fr4Mn4Cl12 | 30.999 | 14 | −87526.75045 | 3.7689 7.2781 | −1.540 | 0.0062 |
| Our DFT code | r2scan+rvv10 (spin) | 500 | Fr4Mn4Cl12 | 31.097 | 14 | −87526.75100 | 3.7353 7.2496 | −1.598 | 0.0068 |
| Our DFT code | r2scan+rvv10 (spin) | 500 | Fr4Mn4Cl12 | 31.778 | 14 | −87526.13600 | 3.5010 6.9656 | −1.661 | 0.0038 |
| Our DFT code | r2scan+rvv10 (spin) | 500 | Fr4Mn4Cl12 | 32.439 | 14 | −87525.49889 | 3.2806 6.6948 | −1.664 | 0.0060 |
| Our DFT code | r2scan+rvv10 (spin) | 500 | Fr4Mn4Cl12 | 32.583 | 14 | −87525.50016 | 3.2319 6.6544 | −1.741 | 0.0043 |
| Our DFT code | r2scan+rvv10 (spin) | 500 | Fr4Mn4Cl12 | 33.375 | 14 | −87524.85457 | 2.9771 6.3627 | −1.749 | 0.0071 |
| Our DFT code | r2scan+rvv10 (spin) | 500 | Fr4Mn4Cl12 | 34.153 | 14 | −87524.20806 | 2.7316 6.0858 | −1.738 | 0.0010 |
| Our DFT code | r2scan+rvv10 (spin) | 500 | Fr4Mn4Cl12 | 34.203 | 14 | −87524.20827 | 2.7139 6.0715 | −1.772 | 0.0077 |
| Our DFT code | r2scan+rvv10 (spin) | 500 | Fr4Mn4Cl12 | 35.019 | 14 | −87523.56752 | 2.4688 5.8021 | −1.725 | 0.0058 |
| Our DFT code | r2scan+rvv10 (spin) | 500 | Fr4Mn4Cl12 | 35.822 | 14 | −87522.93628 | 2.2697 5.5455 | −1.680 | 0.0064 |
| Our DFT code | r2scan+rvv10 (spin) | 500 | Fr4Mn4Cl12 | 35.888 | 14 | −87522.93658 | 2.2507 5.5286 | −1.720 | 0.0098 |
